# Inelastic neutron scattering: Ta3Al5Te12N2, polymorph S3

The nominal charges in Ta3Al5Te12N2 are Ta +5, Al +3, Te -2 and N -3.

Inelastic neutron scattering of polymorph S3: peaks of a powder's coherent one-phonon spectrum at 20 K, from the learned potential's phonons, averaged over Q from 2 to 10 1/Å
A peak is a bin, 1.30 meV wide, that stands over three combined standard errors above the dip between it and any higher one. The search starts after the first bin that lies wholly above 0.1 THz, and at most the ten highest are listed.
| Energy (meV) | THz | S (fm² per meV and atom) | Standard error of S over ten batches of directions |
| --- | --- | --- | --- |
| 3.3 | 0.79 | 0.1592 | ±0.0046 |
| 7.2 | 1.73 | 0.1242 | ±0.0013 |
| 9.8 | 2.36 | 0.1298 | ±0.0011 |
| 22.8 | 5.52 | 0.0294 | ±0.0003 |
| 26.7 | 6.46 | 0.0414 | ±0.0013 |
| 29.3 | 7.09 | 0.0656 | ±0.0017 |
| 38.5 | 9.30 | 0.0593 | ±0.0012 |
| 43.7 | 10.56 | 0.0558 | ±0.0006 |
| 75.0 | 18.13 | 0.0332 | ±0.0008 |
| 85.4 | 20.65 | 0.0312 | ±0.0006 |

Limits and warnings
The bars cover the sampling alone. Incoherent scattering, absorption, scattering by several phonons and the modes' widths are left out, as is which Q and E an instrument can reach.
No separate long-range electric term is added to the phonons, so the splitting of longitudinal from transverse optical modes is missing at Γ and rough near it.

Wall time and hardware
The phonons, the pair distributions and the neutron spectra together, in the learned potential, for S3 (44 atoms in the cell): 37 s on one H100 and 20 CPU cores, both shared with up to five other calculations.
